# The study of a defect in HSE06 for F1-1: LiScAlPbBr9

Its self-consistent runs, the preliminary ones and those for corrections included. Energies and band edges depend on the cutoff and k-points, and different programs and functionals share no zero. A gap that is reported also takes in k-points off these meshes
| Program | Functional | Cutoff (eV) | Cell | Å³/atom | k-points | Energy (eV) | Band edges on its mesh (eV) | Pressure (GPa) | Largest force (eV/Å) |
| --- | --- | --- | --- | --- | --- | --- | --- | --- | --- |
| Our DFT code | r2scan+rvv10 | 500 | Li2Pb2Sc2Al2Br18 | 31.012 | 10 | −79890.57654 | 1.8061 5.2573 | −0.035 | 0.0344 |
| Our DFT code | r2scan+rvv10 | 500 | Li2Pb2Sc2Al2Br18 | 30.860 | 10 | −79890.57810 | 1.8592 5.3053 | −0.002 | 0.0020 |
| Our DFT code | r2scan+rvv10 | 500 | Li2Pb2Sc2Al2Br18 | 30.860 | 26 | −79890.57826 | 1.8592 5.3037 | −0.002 | 0.0020 |
| Our DFT code | r2scan (the frozen core as stored) | 500 | Li2Pb2Sc2Al2Br18 | 30.860 | 10 | −79924.86847 | 1.8629 5.3168 | 0.618 | 0.0582 |
| Our DFT code | r2scan (the frozen core as stored) | 500 | Li2Pb2Sc2Al2Br18 | 30.860 | 26 | −79924.86862 | 1.8629 5.3153 | 0.617 | 0.0582 |
| Our DFT code | r2scan (the frozen core as stored) | 500 | Li2Pb2Sc2Al2Br18 | 30.860 | 26 | −79924.86862 | 1.8629 5.3153 |  |  |
| Our DFT code | hse06 (the frozen core as stored) | 500 | Li2Pb2Sc2Al2Br18 | 30.860 | 5 | −79745.01126 | 1.5115 5.8454 |  |  |
| Our DFT code | r2scan (the frozen core as stored) | 500 | Li2Pb2Sc2Al2Br18 | 30.860 | 18 | −79924.86862 | 1.8629 5.3153 | 0.617 | 0.0582 |
| VASP | r2scan | 330 | Li2Pb2Sc2Al2Br18 | 30.860 | 18 | −431.56978 |  | 0.564 | 0.0642 |
| VASP | r2scan+rvv10 | 330 | Li2Pb2Sc2Al2Br18 | 30.860 | 18 | −426.09742 |  | −0.007 | 0.0403 |
| Our DFT code | r2scan | 500 | Li2Pb2Sc2Al2Br18 | 30.860 | 10 | −79924.88531 | 1.8691 5.3225 | 0.655 | 0.0392 |
| Our DFT code | r2scan | 500 | Li2Pb2Sc2Al2Br18 | 30.860 | 26 | −79924.88545 | 1.8691 5.3209 | 0.655 | 0.0392 |
| Our DFT code | r2scan | 500 | Li2Pb2Sc2Al2Br18 | 30.860 | 10 | −79924.88531 | 1.8691 5.3225 |  |  |
| Our DFT code | r2scan | 500 | Li2Pb2Sc2Al2Br18 | 30.860 | 10 | −79924.88531 | 1.8690 5.3225 |  |  |

Its other runs
| Program | Run | Functional | Cutoff or basis | Atoms | k-mesh | Charge | Energy (eV) | Levels round the gap (eV) |
| --- | --- | --- | --- | --- | --- | --- | --- | --- |
| VASP | supercell | pbesol | 300 eV | 52 | one point |  | −201.76757 | −0.253 −0.162 2.951 2.995 |
| VASP | supercell | pbesol | 300 eV | 52 | one point | +3 | −203.94990 | −0.145 −0.078 0.146 2.949 |
| VASP | supercell | pbesol | 300 eV | 52 | one point | +3 | −203.95708 | −0.201 −0.182 0.139 2.969 |
| VASP | supercell | pbesol | 300 eV | 52 | one point | +1 | −203.79317 | −0.020 0.080 3.046 3.120 |
| VASP | supercell | pbesol | 300 eV | 52 | one point | +1 | −203.79058 | −0.015 0.077 3.033 3.108 |
| VASP | supercell | pbesol | 300 eV | 52 | one point | +1 | −203.79171 | −0.020 0.077 3.041 3.115 |
| VASP | supercell | pbesol | 300 eV | 52 | one point | +1 | −203.79268 | −0.021 0.076 3.045 3.119 |
| VASP | supercell | pbesol | 300 eV | 52 | one point | +1 | −203.79105 | −0.013 0.084 3.042 3.118 |
| VASP | supercell | pbesol | 300 eV | 52 | one point | +2 | −203.83718 | −0.144 −0.074 3.033 3.056; −0.134 −0.128 0.009 3.036 |
| VASP | supercell | pbesol | 300 eV | 52 | one point | +2 | −203.84600 | −0.122 −0.049 3.047 3.066; −0.121 −0.106 0.042 3.051 |
| VASP | supercell | r2scan+rvv10 | 330 eV | 52 | one point |  | −852.23985 | −0.355 −0.273 3.239 3.272 |
| VASP | supercell | r2scan+rvv10 | 330 eV | 52 | one point | +1 | −905.86417 | −0.044 0.036 3.375 3.435 |
| VASP | supercell distorted for a carrier | pbesol | 300 eV | 52 | one point | +1 | −203.49723 | 0.073 0.155 2.491 2.548 |
| VASP | supercell distorted for a carrier | r2scan+rvv10 | 330 eV | 52 | one point | +1 | −905.50522 | 0.049 0.124 2.674 2.736 |
| VASP | supercell | pbesol | 300 eV | 52 | one point | +1 | −203.79287 | −0.008 0.087 3.024 3.100 |
| VASP | supercell | hse06 | 330 eV | 52 | one point | +1 | −231.69972 | −0.427 −0.318 3.714 3.909 |
| VASP | supercell | hse06 | 330 eV | 52 | one point |  | −229.61124 | −0.733 −0.623 3.741 3.786 |
| VASP | supercell | hse06 | 330 eV | 52 | one point |  | −228.15889 | −0.315 3.260 3.874 4.027; −0.425 −0.314 3.889 4.029 |
